# Phonons of Sn in DFT: Mg5Zn8Sn5O4F28

Calculated with VASP (r²SCAN+rVV10) and phonopy.

## The displacements

| Run | Atom | Displacement (Å) | Energy above the undisplaced cell (meV) | Restoring force over displacement (eV/Å²) | Electronic steps |
| --- | --- | --- | --- | --- | --- |
| 1 | Sn 1 | 0.0190 −0.0063 −0.0000 | 1.65 | 8.084 | 13 |
| 2 | Sn 1 | −0.0190 0.0063 0.0000 | 1.62 | 8.087 | 15 |

## The run that the report quotes

```
DAV:   9    -0.631974933218E+03   -0.45581E-05   -0.23219E-05  6136   0.290E-01    0.760E-03
DAV:  10    -0.631974912146E+03    0.21072E-04   -0.22791E-05  9032   0.853E-02    0.579E-03
DAV:  11    -0.631974910887E+03    0.12588E-05   -0.86219E-07  3576   0.229E-02    0.494E-03
DAV:  12    -0.631974914725E+03   -0.38382E-05   -0.25698E-07  3488   0.336E-02    0.416E-03
DAV:  13    -0.631974923124E+03   -0.83986E-05   -0.74618E-07  3472   0.415E-02    0.224E-03
DAV:  14    -0.631974921993E+03    0.11303E-05   -0.89161E-07  3472   0.329E-02    0.129E-03
DAV:  15    -0.631974921554E+03    0.43944E-06   -0.40619E-07  3472   0.806E-03
   1 F= -.63197492E+03 E0= -.63197184E+03  d E =-.616861E-02
```

```
  FREE ENERGIE OF THE ION-ELECTRON SYSTEM (eV)
  ---------------------------------------------------
  free  energy   TOTEN  =      -631.97492155 eV

  energy  without entropy=     -631.96875295  energy(sigma->0) =     -631.97183725
 POSITION                                       TOTAL-FORCE (eV/Angst)
 -----------------------------------------------------------------------------------
      9.79243     -3.26414     -0.00000         0.152268     -0.052067      0.003200
      9.81141     -9.81141      0.00000         0.001395     -0.000858      0.003294
      9.81141     -6.54094      3.27047         0.002724      0.001055     -0.000111
      9.81141     -3.27047      6.54094        -0.004116     -0.000457      0.000502
      9.81141     -9.81141      6.54094        -0.002787      0.001289     -0.000288
      3.27047     -9.81141     -0.00000        -0.003849     -0.002903     -0.001113
      3.27047     -6.54094      3.27047         0.001374     -0.001054      0.002689
      3.27047     -3.27047      6.54094         0.000972     -0.001035      0.000206
      6.54094     -9.81141      3.27047        -0.004248     -0.002577      0.001813
      6.54094     -6.54094      6.54094        -0.004042     -0.001999     -0.000037
      3.27047     -3.27047      0.00000        -0.004195      0.000510      0.003169
      6.54094     -6.54094     -0.00000        -0.003757     -0.000703      0.001702
      6.54094     -3.27047      3.27047        -0.003392     -0.002914      0.002836
      1.63523     -8.17617     -1.63523        -0.025768     -0.016561     -0.021621
      1.63523     -4.90570      1.63523        -0.001085      0.001041     -0.001013
     11.44664     -4.90570      4.90570         0.001659      0.000178     -0.000535
     11.44664    -11.44664      4.90570        -0.046304      0.044918     -0.044313
      8.17617     -8.17617     -1.63523         0.002755      0.000875     -0.000523
      4.90570     -8.17617      1.63523         0.002074     -0.000201     -0.001639
      4.90570     -4.90570      4.90570        -0.000268      0.001566     -0.001080
      4.90570     -1.63523      8.17617        -0.045040      0.043797      0.038847
      8.17617     -8.17617      4.90570         0.000393      0.001814     -0.000960
      8.17617     -4.90570      8.17617         0.003129      0.001547     -0.001507
      4.90570     -1.63523      1.63523         0.001695     -0.000298     -0.001052
      8.17617     -4.90570      1.63523        -0.024873     -0.017078      0.019539
      8.17617    -11.44664      1.63523         0.003287      0.002115     -0.002004
 -----------------------------------------------------------------------------------
    total drift:                                0.000509      0.000322     -0.000007
```

## Frequencies at the wave vectors that the supercell holds, in THz

(−0.385, 0.154, −0.077): 1.29 1.69 3.39 4.70 5.52 5.61

(0.231, 0.308, −0.154): 1.32 1.55 3.33 4.96 5.47 5.52

Further known sources of error: the form of the fit or interpolation.
